# HSE06 under pressure for S2: Cr2SnCl10

Its self-consistent runs, the preliminary ones and those for corrections included. Energies and band edges depend on the cutoff and k-points, and different programs and functionals share no zero. A gap that is reported also takes in k-points off these meshes
| Program | Functional | Cutoff (eV) | Cell | Å³/atom | k-points | Energy (eV) | Band edges on its mesh (eV) | Pressure (GPa) | Largest force (eV/Å) |
| --- | --- | --- | --- | --- | --- | --- | --- | --- | --- |
| Our DFT code | r2scan+rvv10 (spin) | 500 | Cr8Sn4Cl40 | 27.712 | 13 | −94587.47395 | 1.5951 4.1741 | 0.025 | 0.0013 |
| Our DFT code | r2scan+rvv10 (spin) | 500 | Cr8Sn4Cl40 | 27.990 | 13 | −94587.47058 | 1.5017 4.0838 | −0.063 | 0.0005 |
| Our DFT code | r2scan+rvv10 (spin) | 500 | Cr8Sn4Cl40 | 27.990 | 13 | −94587.45766 | 1.4951 4.0606 | −0.150 | 0.0007 |
| Our DFT code | r2scan+rvv10 (spin) | 500 | Cr8Sn4Cl40 | 27.990 | 13 | −94587.45913 | 1.5008 4.0683 | −0.151 | 0.0008 |
| Our DFT code | r2scan+rvv10 (spin) | 500 | Cr8Sn4Cl40 | 27.712 | 13 | −94587.46819 | 1.5917 4.1667 | −0.008 | 0.0013 |
| Our DFT code | r2scan+rvv10 (spin) | 500 | Cr8Sn4Cl40 | 27.163 | 13 | −94587.44347 | 1.7916 4.3682 | 0.298 | 0.0012 |
| Our DFT code | r2scan+rvv10 (spin) | 500 | Cr8Sn4Cl40 | 28.272 | 13 | −94587.45871 | 1.4040 3.9828 | −0.208 | 0.0010 |
| Our DFT code | r2scan+rvv10 (spin) | 500 | Cr8Sn4Cl40 | 27.163 | 13 | −94587.44366 | 1.7918 4.3686 | 0.300 | 0.0012 |
| Our DFT code | r2scan+rvv10 (spin) | 500 | Cr8Sn4Cl40 | 28.272 | 13 | −94587.45859 | 1.4038 3.9823 | −0.210 | 0.0011 |
| Our DFT code | hse06 (spin) | 500 | Cr8Sn4Cl40 | 27.712 | 4 | −94395.83580 | 0.5581 4.6472 |  |  |
| Our DFT code | r2scan+rvv10 (spin) | 500 | Cr8Sn4Cl40 | 27.163 | 13 | −94587.44366 | 1.7918 4.3685 |  |  |
| Our DFT code | r2scan+rvv10 (spin) | 500 | Cr8Sn4Cl40 | 27.712 | 13 | −94587.47395 | 1.5951 4.1740 |  |  |
| Our DFT code | r2scan+rvv10 (spin) | 500 | Cr8Sn4Cl40 | 28.272 | 13 | −94587.45859 | 1.4038 3.9822 |  |  |
| Our DFT code | hse06 (spin) | 500 | Cr8Sn4Cl40 | 27.163 | 4 | −94395.59923 | 0.7632 4.8480 |  |  |
| Our DFT code | hse06 (spin) | 500 | Cr8Sn4Cl40 | 27.712 | 4 | −94395.84068 | 0.5599 4.6496 |  |  |
| Our DFT code | hse06 (spin) | 500 | Cr8Sn4Cl40 | 28.272 | 4 | −94396.03404 | 0.3616 4.4529 |  |  |
